# Optical properties: LiSn2Pd2Cl9, polymorph S4

The nominal charges in LiSn2Pd2Cl9 are Li +1, Sn +2, Pd +2 and Cl -1.

Optical properties of LiSn2Pd2Cl9 in polymorph S4
Structure: S4 (P1), 42 atoms
Method: independent electrons in r²SCAN+rVV10, shifted by 1.05 eV to HSE06's gap
Left out: excitons, local fields (not in the ±; a field response has them), transitions that need a phonon, spin–orbit coupling in the spectrum, bands over 24 eV up
Not converged: absorption just above the edge, and so its onset and a film's efficiency
Not in the ±: the shift gives a least direct gap of 2.43 eV, above HSE06's own 2.39 at its few points (S4 (P1))


VASP, diagonal of the static dielectric tensor before the shift (principal values and birefringence use the whole tensor)
     E(ev)        X           Y           Z
    0.000000    4.159696    4.514528    4.859975

VASP, HSE06's levels at the band edges (eV)
 k-point     6 :       0.5000    0.0000    0.0000
  band No.  band energies     occupation
    194       0.5715      2.00000
    195       0.6522      2.00000
    196       3.2288      0.00000
    197       3.2843      0.00000
 k-point     7 :       0.5000    0.5000    0.0000
  band No.  band energies     occupation
    194       0.2196      2.00000
    195       0.2501      2.00000
    196       3.0117      0.00000
    197       3.0820      0.00000

Direct transitions in r²SCAN+rVV10, with oscillator strengths f along x, y, z
lowest: 1.374 eV at Γ, (Pd d 81% and Cl p 12%) → (Pd d 54%, Cl p 28% and Sn s 13%), f = 0.0006, 0.0022, 0.0007
lowest with f ≥ 0.05: 1.541 eV at Γ, (Pd d 81% and Cl p 12%) → (Pd d 56%, Cl p 26% and Sn s 12%), f = 0.0133, 0.0382, 0.0528

First and highest prominent peaks of the mean ε₂ below 12 eV
3.26 eV: 2.11, Pd d → Pd d 36% and Pd d → Cl p 21%
4.24 eV: 3.26, Pd d → Pd d 28% and Cl p → Pd d 19%
9.54 eV: 3.91, Cl p → Sn p 27% and Cl p → Cl p 14%

Colour of daylight after 10 µm (CIELAB)
after the shift: L* 95, a* -14, b* 134
with no shift: L* 0, a* 0, b* 0

Values (± is the change between k-meshes, and at least the last digit; the spectrum's two meshes share their count along a₃)
Gap in r²SCAN+rVV10 (eV): 1.31
Gap in HSE06 (eV): 2.36 ± 0.01
Least direct gap after the shift (eV): 2.43 ± 0.01
Gap in HSE06 with r²SCAN's spin–orbit change (eV): 2.35 ± 0.01
Mean electronic permittivity after the shift: 3.93 ± 0.01
Most that the missing bands could add to it, by the sum rule: 0.32
Mean permittivity with no shift: 4.51
Mean index at 589 nm: 2.110 ± 0.001
Birefringence at 589 nm without local fields: 0.285 ± 0.001
Energy at which absorption first reaches 1 per µm (eV): 2.58 ± 0.01
Absorption 0.5 eV above the least direct gap (1/µm): 6.0 ± 0.4
Exciton's radius in the hydrogen model (Å): 1.5 (under the model's least radius, 8; binding: no value)
Ideal solar efficiency of a 500 nm film (%): 10.6 ± 0.1
Solar limit of a perfect absorber with the same gap (%): 15.3 ± 0.1



Wall time and hardware
Rough PBE steps, only to start the orbitals (for the spectrum), in VASP at 600 eV, 42 atoms of S4 (P1), 5 k-points, 236 bands: 447 s on 16 CPU cores (AMD EPYC)
r²SCAN+rVV10, self-consistent (for the spectrum), in VASP at 600 eV, 42 atoms of S4 (P1), 5 k-points, 236 bands: 574 s on 16 CPU cores (AMD EPYC)
r²SCAN+rVV10, dielectric function at the held density (for the spectrum), in VASP at 600 eV, 42 atoms of S4 (P1), 10 k-points, 512 bands: 1903 s on 16 CPU cores (AMD EPYC)
r²SCAN+rVV10, dielectric function at the held density (for the spectrum), in VASP at 600 eV, 42 atoms of S4 (P1), 13 k-points, 512 bands: 2665 s on 16 CPU cores (AMD EPYC)
r²SCAN+rVV10, dipoles at single k-points at the held density (for the spectrum), in VASP at 600 eV, 42 atoms of S4 (P1), 3 k-points, 256 bands: 622 s on 16 CPU cores (AMD EPYC)
Rough PBE steps, only to start the orbitals (for HSE06's gap), in VASP at 500 eV, 42 atoms of S4 (P1), 5 k-points, 236 bands: 386 s on 16 CPU cores (Intel(R) Xeon(R) Processor @ 2.80GHz)
r²SCAN, self-consistent (for HSE06's gap), in VASP at 500 eV, 42 atoms of S4 (P1), 5 k-points, 236 bands: 492 s on 16 CPU cores (Intel(R) Xeon(R) Processor @ 2.80GHz)
r²SCAN, continued with the band edges' points (for HSE06's gap), in VASP at 500 eV, 42 atoms of S4 (P1), 7 k-points, 236 bands: 608 s on 16 CPU cores (Intel(R) Xeon(R) Processor @ 2.80GHz)
HSE06, self-consistent from converged r²SCAN orbitals (for HSE06's gap), in VASP at 500 eV, 42 atoms of S4 (P1), 7 k-points, 208 bands: 8809 s on 16 CPU cores (Intel(R) Xeon(R) Processor @ 2.80GHz)
Rough PBE steps, only to start the orbitals (for the error bar of HSE06's gap), in VASP at 500 eV, 42 atoms of S4 (P1), 4 k-points, 234 bands: 200 s on 16 CPU cores (AMD EPYC)
r²SCAN, self-consistent (for the error bar of HSE06's gap), in VASP at 500 eV, 42 atoms of S4 (P1), 4 k-points, 234 bands: 236 s on 16 CPU cores (AMD EPYC)
r²SCAN, continued with the band edges' points (for the error bar of HSE06's gap), in VASP at 500 eV, 42 atoms of S4 (P1), 4 k-points, 234 bands: 210 s on 16 CPU cores (AMD EPYC)
HSE06, self-consistent from converged r²SCAN orbitals (for the error bar of HSE06's gap), in VASP at 500 eV, 42 atoms of S4 (P1), 4 k-points, 208 bands: 2001 s on 16 CPU cores (AMD EPYC)
Rough PBE steps, only to start the orbitals (for the spin–orbit change), in VASP at 500 eV, 42 atoms of S4 (P1), 4 k-points, 234 bands: 270 s on 16 CPU cores (AMD EPYC)
r²SCAN, self-consistent (for the spin–orbit change), in VASP at 500 eV, 42 atoms of S4 (P1), 4 k-points, 234 bands: 288 s on 16 CPU cores (AMD EPYC)
r²SCAN, continued with the band edges' points (for the spin–orbit change), in VASP at 500 eV, 42 atoms of S4 (P1), 4 k-points, 234 bands: 243 s on 16 CPU cores (AMD EPYC)
Rough PBE steps, only to start the orbitals of spinors (for the spin–orbit change), in VASP at 500 eV, 42 atoms of S4 (P1), 4 k-points, 468 bands: 1191 s on 16 CPU cores (AMD EPYC)
r²SCAN with spin–orbit coupling, self-consistent (for the spin–orbit change), in VASP at 500 eV, 42 atoms of S4 (P1), 4 k-points, 468 bands: 2074 s on 16 CPU cores (AMD EPYC)
r²SCAN with spin–orbit coupling, continued with the band edges' points (for the spin–orbit change), in VASP at 500 eV, 42 atoms of S4 (P1), 4 k-points, 468 bands: 945 s on 16 CPU cores (AMD EPYC)

Further known sources of error: the limited number of empty bands; the electrons' incomplete convergence.
